# More states and competing phases in DFT: Ag4B2OF8

DFT here is VASP in r²SCAN+rVV10.

AgO, as DFT relaxed it:
P21/c; a 5.785, b 3.474, c 5.517, α 90.0, β 107.1, γ 90.0
Ag 2a 0.000 0.500 0.500
Ag 2d 0.500 0.500 0.000
O 4e 0.709 0.161 0.279
Ag has 2 or 4 O at 2.03–2.12 Å.

The relaxation of AgO on the coarser k-mesh, printed by the script:
step  energy/eV  volume/Å³  force/(eV/Å)  pressure/GPa  cycles
   1  -99.65758    108.414         0.125        -1.876       9
   2  -99.67311    106.253        0.1277        -0.412      11
   3  -99.67776    105.653        0.0081         0.287       9
   4  -99.67803     105.96         0.006         -0.07       9

VASP's OSZICAR for AgO, on the final 7×5×4 k-mesh:
       N       E                     dE             d eps       ncg     rms          rms(c)
DAV:   1    -0.997037552095E+02   -0.99704E+02   -0.21166E+00  8040   0.190E+01    0.157E+00
DAV:   2    -0.996819961609E+02    0.21759E-01   -0.23590E-01  9536   0.921E+00    0.992E-01
DAV:   3    -0.996776388344E+02    0.43573E-02   -0.29875E-02  8488   0.322E+00    0.581E-01
DAV:   4    -0.996768948336E+02    0.74400E-03   -0.72253E-03  8600   0.977E-01    0.200E-01
DAV:   5    -0.996767238518E+02    0.17098E-03   -0.12227E-03  8432   0.568E-01    0.525E-02
DAV:   6    -0.996767114594E+02    0.12392E-04   -0.11148E-04  9064   0.186E-01    0.162E-02
DAV:   7    -0.996767178103E+02   -0.63509E-05   -0.21381E-05  7472   0.442E-02    0.104E-02
DAV:   8    -0.996767254459E+02   -0.76357E-05   -0.25166E-06  3912   0.277E-02    0.235E-03
DAV:   9    -0.996767250044E+02    0.44155E-06   -0.11901E-06  3864   0.153E-02
   1 F= -.99676725E+02 E0= -.99676724E+02  d E =-.228896E-05

Ag4F3, as DFT relaxed it:
C2/m; a 12.315, b 2.947, c 5.606, α 90.0, β 99.7, γ 90.0
Ag 4i 0.140 0.500 0.256
Ag 4i 0.072 0.000 0.832
F 4i 0.211 0.500 0.714
F 2d 0.000 0.500 0.500
Ag has 4 F at 2.34–2.57 Å.

The relaxation of Ag4F3 on the coarser k-mesh, printed by the script:
step  energy/eV  volume/Å³  force/(eV/Å)  pressure/GPa  cycles
   1  -90.70818    103.909        0.1203        -1.924       9
   2  -90.73075    101.454        0.0567        -0.032      12
   3  -90.73173    101.261        0.0317         0.188      12
   4  -90.73276    101.106        0.0574         0.032      11
   5  -90.73655    100.923        0.0385        -0.051      11
   6  -90.74403    100.588        0.0892        -0.242      13
   7  -90.73756    100.208        0.2013        -0.097      12
   8  -90.74743    100.509        0.0422         -0.23      12
   9  -90.74929    100.192        0.0456         0.107      11
  10   -90.7497    100.271        0.0314        -0.017      11
  11   -90.7499    100.287         0.019         0.054      11

VASP's OSZICAR for Ag4F3, on the final 12×6×6 k-mesh:
       N       E                     dE             d eps       ncg     rms          rms(c)
DAV:   1    -0.907856943221E+02   -0.90786E+02   -0.17453E+00 29816   0.134E+01    0.156E+00
DAV:   2    -0.907481411723E+02    0.37553E-01   -0.15512E-01 35072   0.554E+00    0.818E-01
DAV:   3    -0.907477221078E+02    0.41906E-03   -0.10380E-02 34098   0.898E-01    0.416E-01
DAV:   4    -0.907468399546E+02    0.88215E-03   -0.18319E-03 34104   0.797E-01    0.670E-02
DAV:   5    -0.907467666877E+02    0.73267E-04   -0.26584E-04 34682   0.312E-01    0.279E-02
DAV:   6    -0.907467925543E+02   -0.25867E-04   -0.11749E-04 30656   0.123E-01    0.212E-02
DAV:   7    -0.907467900804E+02    0.24739E-05   -0.16443E-05 26336   0.830E-02    0.426E-03
DAV:   8    -0.907467918603E+02   -0.17799E-05   -0.19469E-06 14928   0.197E-02
   1 F= -.90746792E+02 E0= -.90745666E+02  d E =-.225084E-02

Ag6F5, as DFT relaxed it:
C2/m; a 5.929, b 10.204, c 5.398, α 90.0, β 108.9, γ 90.0
Ag 4i 0.202 0.000 0.740
Ag 8j 0.796 0.140 0.786
F 2d 0.500 0.000 0.500
F 4g 0.500 0.847 0.000
F 4h 0.500 0.715 0.500
Ag has 5 F at 2.37–2.63 Å; Ag–Ag contacts of 2.75 Å.

The relaxation of Ag6F5 on the coarser k-mesh, printed by the script:
step   energy/eV  volume/Å³  force/(eV/Å)  pressure/GPa  cycles
   1  -138.37361    159.756        0.2231        -1.982      10
   2  -138.39162    156.563        0.3805        -0.798      13
   3  -138.41493    151.875        0.0781         1.918      11
   4  -138.43844    154.739        0.0222        -0.029      14
   5  -138.43851    154.496        0.0095         0.109      10

VASP's OSZICAR for Ag6F5, on the final 7×7×7 k-mesh:
       N       E                     dE             d eps       ncg     rms          rms(c)
DAV:   1    -0.138511009112E+03   -0.13851E+03   -0.30501E+00 24754   0.147E+01    0.204E+00
DAV:   2    -0.138444176276E+03    0.66833E-01   -0.28992E-01 29184   0.634E+00    0.105E+00
DAV:   3    -0.138443127330E+03    0.10489E-02   -0.23622E-02 28392   0.140E+00    0.527E-01
DAV:   4    -0.138441764228E+03    0.13631E-02   -0.25299E-03 27096   0.827E-01    0.104E-01
DAV:   5    -0.138441629635E+03    0.13459E-03   -0.54370E-04 29288   0.320E-01    0.281E-02
DAV:   6    -0.138441668139E+03   -0.38504E-04   -0.11753E-04 27832   0.969E-02    0.203E-02
DAV:   7    -0.138441670742E+03   -0.26028E-05   -0.12441E-05 17192   0.626E-02
   1 F= -.13844167E+03 E0= -.13843783E+03  d E =-.767979E-02

Ag3F2, as DFT relaxed it:
C2/m; a 16.601, b 2.897, c 2.898, α 90.0, β 99.9, γ 90.0
Ag 4i 0.189 0.000 0.690
Ag 2c 0.000 0.000 0.500
F 4i 0.407 0.000 0.909
Ag has 4 or 8 F at 2.55–2.59 Å.

The relaxation of Ag3F2 on the coarser k-mesh, printed by the script:
step  energy/eV  volume/Å³  force/(eV/Å)  pressure/GPa  cycles
   1  -66.63909     74.075        0.1699        -1.872       9
   2  -66.65251     72.598        0.1619        -0.393      12
   3  -66.66396     70.898        0.1175         0.518      12
   4  -66.67071     70.273        0.1574         0.494      12
   5  -66.67989      69.15        0.2171         0.605      11
   6  -66.68698     67.972        0.1471         1.568      11
   7  -66.69154     69.164        0.1081        -0.231      12
   8  -66.69619     68.868        0.0258         0.032      11
   9  -66.69732     68.586        0.0327          0.26      11
  10  -66.69829     68.543        0.0328         0.307      10
  11  -66.69883     68.573        0.0383         0.202      10
  12   -66.6995     68.617        0.0248         0.062      11
  13   -66.6996     68.656        0.0119         0.041      13

VASP's OSZICAR for Ag3F2, on the final 12×12×4 k-mesh:
       N       E                     dE             d eps       ncg     rms          rms(c)
DAV:   1    -0.667646976493E+02   -0.66765E+02   -0.11181E+00 34861   0.112E+01    0.146E+00
DAV:   2    -0.667281717450E+02    0.36526E-01   -0.10984E-01 39376   0.555E+00    0.699E-01
DAV:   3    -0.667274476724E+02    0.72407E-03   -0.11784E-02 38786   0.128E+00    0.386E-01
DAV:   4    -0.667265894940E+02    0.85818E-03   -0.19752E-03 36584   0.798E-01    0.646E-02
DAV:   5    -0.667265290584E+02    0.60436E-04   -0.41192E-04 41236   0.419E-01    0.271E-02
DAV:   6    -0.667265362066E+02   -0.71481E-05   -0.44355E-05 36080   0.943E-02    0.144E-02
DAV:   7    -0.667265386244E+02   -0.24179E-05   -0.13380E-05 34631   0.647E-02    0.715E-03
DAV:   8    -0.667265415116E+02   -0.28871E-05   -0.14115E-06 19488   0.276E-02    0.156E-03
DAV:   9    -0.667265413796E+02    0.13197E-06   -0.64147E-07 18344   0.867E-03
   1 F= -.66726541E+02 E0= -.66726017E+02  d E =-.104790E-02

Ag5B2F12, as DFT relaxed it:
P-1; a 6.590, b 6.654, c 6.737, α 64.2, β 69.8, γ 68.3
Ag 2i 0.056 0.315 0.214
Ag 2i 0.577 0.810 0.351
Ag 1e 0.500 0.500 0.000
B 2i 0.891 0.185 0.746
F 2i 0.052 0.742 0.119
F 2i 0.272 0.938 0.124
F 2i 0.082 0.045 0.650
F 2i 0.688 0.555 0.161
F 2i 0.571 0.789 0.712
F 2i 0.803 0.380 0.573
Ag has 4 to 9 F at 2.11–2.78 Å; B has 4 F at 1.40–1.41 Å.

The relaxation of Ag5B2F12 on the coarser k-mesh, printed by the script:
step   energy/eV  volume/Å³  force/(eV/Å)  pressure/GPa  cycles
   1  -180.13051    283.606        0.3345        -0.892      23
   2  -180.17641    277.962        0.3332        -0.496      14
   3  -180.23552    272.616        0.2939        -0.264      12
   4  -180.29124    267.723        0.2598        -0.088      12
   5  -180.34719    262.846        0.2161         0.094      12
   6  -180.40396    257.867        0.1872         0.254      12
   7  -180.46229    252.854        0.2042         0.447      12
   8  -180.52179     247.74        0.2532         0.712      12
   9  -180.58261    242.615        0.3255         1.167      12
  10  -180.62417    238.309        0.6704         1.323      12
  11  -180.63036    239.113        0.5867         1.715      13
  12   -180.6792    241.956        0.3892         0.543      13
  13  -180.68691    238.715        0.4412         0.275      13
  14  -180.73026    238.376        0.5669         0.691      12
  15  -180.71256    240.604        0.7559        -0.516      14
  16  -180.71812    240.279        0.3641         1.006      12
  17  -180.75492    241.291        0.2852        -0.318      12
  18  -180.76449    238.847        0.5204        -0.103      14
  19  -180.79288    239.337        0.1737          0.56      12
  20  -180.80589    239.958        0.2113         0.135      13
  21  -180.82931     239.92        0.2663        -0.128      12
  22  -180.85556    240.029        0.1965        -0.018      12
  23  -180.85709    241.051        0.1587         0.119      13
  24   -180.8607    240.938         0.066        -0.167      12
  25  -180.86125    240.815        0.0692        -0.082      12
  26  -180.86204    240.819        0.0243        -0.081      12
  27  -180.86223    240.829        0.0225        -0.055      12
  28  -180.86228    240.952        0.0188        -0.133      12

VASP's OSZICAR for Ag5B2F12, on the final 4×4×4 k-mesh:
       N       E                     dE             d eps       ncg     rms          rms(c)
DAV:   1     0.428180795607E+04    0.42818E+04   -0.11250E+05 18648   0.204E+03
DAV:   2     0.216568645998E+03   -0.40652E+04   -0.37644E+04 17472   0.118E+03
DAV:   3    -0.244402104303E+03   -0.46097E+03   -0.44598E+03 27720   0.391E+02
DAV:   4    -0.271667143337E+03   -0.27265E+02   -0.26655E+02 27056   0.123E+02
DAV:   5    -0.273020176719E+03   -0.13530E+01   -0.13390E+01 27768   0.225E+01
DAV:   6    -0.273114850387E+03   -0.94674E-01   -0.94125E-01 26848   0.641E+00    0.244E+01
DAV:   7    -0.184927947387E+03    0.88187E+02   -0.71373E+01 24000   0.607E+01    0.134E+01
DAV:   8    -0.181672423507E+03    0.32555E+01   -0.61518E+00 25736   0.194E+01    0.882E+00
DAV:   9    -0.180950396852E+03    0.72203E+00   -0.23325E+00 27256   0.127E+01    0.660E+00
DAV:  10    -0.180849496913E+03    0.10090E+00   -0.59015E-01 29048   0.772E+00    0.415E+00
DAV:  11    -0.180834447022E+03    0.15050E-01   -0.38829E-01 25464   0.686E+00    0.176E+00
DAV:  12    -0.180859196804E+03   -0.24750E-01   -0.13048E-01 24384   0.376E+00    0.757E-01
DAV:  13    -0.180860311526E+03   -0.11147E-02   -0.16141E-02 26664   0.143E+00    0.465E-01
DAV:  14    -0.180862239644E+03   -0.19281E-02   -0.38915E-03 25896   0.598E-01    0.207E-01
DAV:  15    -0.180862211451E+03    0.28193E-04   -0.21676E-03 24992   0.557E-01    0.103E-01
DAV:  16    -0.180862272612E+03   -0.61162E-04   -0.33804E-04 26200   0.181E-01    0.550E-02
DAV:  17    -0.180862281470E+03   -0.88580E-05   -0.13084E-04 24904   0.143E-01    0.260E-02
DAV:  18    -0.180862279159E+03    0.23114E-05   -0.34100E-05 21088   0.704E-02
   1 F= -.18086228E+03 E0= -.18086228E+03  d E =-.932893E-33  mag=     0.9997

Ag3BO3, as DFT relaxed it:
R-3c; a 9.998, b 9.998, c 12.824, α 90.0, β 90.0, γ 120.0
Ag 36f 0.159 0.337 0.212
B 12c 0.333 0.667 0.292
O 36f 0.856 0.986 0.125
Ag has 2 O at 2.12 Å; B has 3 O at 1.37 Å.

The relaxation of Ag3BO3 on the coarser k-mesh, printed by the script:
step   energy/eV  volume/Å³  force/(eV/Å)  pressure/GPa  cycles
   1  -352.67389    384.273        0.1095        -1.889       9
   2  -352.71763    380.268        0.1069        -1.279      10
   3  -352.74582    376.809        0.0622        -0.908      10
   4  -352.76251    373.513        0.0177        -0.587      10
   5  -352.76581    370.081        0.0157         0.089      10

VASP's OSZICAR for Ag3BO3, on the final 3×3×3 k-mesh:
       N       E                     dE             d eps       ncg     rms          rms(c)
DAV:   1    -0.352880360366E+03   -0.35288E+03   -0.68322E+00  3208   0.150E+01    0.293E+00
DAV:   2    -0.352772923819E+03    0.10744E+00   -0.60123E-01  3664   0.586E+00    0.157E+00
DAV:   3    -0.352767838203E+03    0.50856E-02   -0.37300E-02  3520   0.851E-01    0.765E-01
DAV:   4    -0.352765846609E+03    0.19916E-02   -0.57993E-03  3440   0.567E-01    0.131E-01
DAV:   5    -0.352765764533E+03    0.82076E-04   -0.80959E-04  3888   0.204E-01    0.479E-02
DAV:   6    -0.352765882989E+03   -0.11846E-03   -0.27468E-04  3176   0.762E-02    0.314E-02
DAV:   7    -0.352765859265E+03    0.23724E-04   -0.41116E-05  2448   0.651E-02    0.732E-03
DAV:   8    -0.352765868166E+03   -0.89015E-05   -0.75083E-06  1440   0.174E-02    0.217E-03
DAV:   9    -0.352765869069E+03   -0.90270E-06   -0.33047E-06  1376   0.155E-02
   1 F= -.35276587E+03 E0= -.35276587E+03  d E =-.308188E-27

Ag4O3, as DFT relaxed it:
I41/amd (origin choice 1); a 6.405, b 6.405, c 10.843, α 90.0, β 90.0, γ 90.0
Ag 8d 0.750 0.500 0.875
Ag 8c 0.500 0.250 0.625
O 4b 0.500 0.500 0.000
O 8e 0.500 0.000 0.995
Ag has 2 or 4 O at 2.06–2.14 Å.

The relaxation of Ag4O3 on the coarser k-mesh, printed by the script:
step   energy/eV  volume/Å³  force/(eV/Å)  pressure/GPa  cycles
   1   -186.6915    222.246        0.0137         0.071      20
   2  -186.69136     222.38        0.0002         0.011      15

VASP's OSZICAR for Ag4O3, on the final 6×6×6 k-mesh:
       N       E                     dE             d eps       ncg     rms          rms(c)
DAV:   1     0.490512998656E+04    0.49051E+04   -0.11727E+05 15120   0.219E+03
DAV:   2     0.199933668751E+03   -0.47052E+04   -0.44786E+04 13864   0.116E+03
DAV:   3    -0.256011449475E+03   -0.45595E+03   -0.42670E+03 22624   0.400E+02
DAV:   4    -0.293788504457E+03   -0.37777E+02   -0.35660E+02 22392   0.127E+02
DAV:   5    -0.295454975405E+03   -0.16665E+01   -0.16438E+01 23712   0.259E+01
DAV:   6    -0.295549467691E+03   -0.94492E-01   -0.94016E-01 22272   0.516E+00    0.369E+01
DAV:   7    -0.188767372064E+03    0.10678E+03   -0.84461E+01 20632   0.944E+01    0.156E+01
DAV:   8    -0.186425249081E+03    0.23421E+01   -0.13720E+01 24712   0.299E+01    0.966E+00
DAV:   9    -0.186678935716E+03   -0.25369E+00   -0.73156E-01 19832   0.718E+00    0.743E+00
DAV:  10    -0.186662777365E+03    0.16158E-01   -0.79201E-01 19008   0.108E+01    0.234E+00
DAV:  11    -0.186693998167E+03   -0.31221E-01   -0.16432E-01 22968   0.497E+00    0.106E+00
DAV:  12    -0.186705227377E+03   -0.11229E-01   -0.31393E-02 20112   0.168E+00    0.601E-01
DAV:  13    -0.186706740650E+03   -0.15133E-02   -0.38840E-03 23000   0.644E-01    0.366E-01
DAV:  14    -0.186706833932E+03   -0.93282E-04   -0.15618E-03 19864   0.343E-01    0.111E-01
DAV:  15    -0.186706853824E+03   -0.19892E-04   -0.18887E-04 20624   0.118E-01    0.375E-02
DAV:  16    -0.186706872639E+03   -0.18815E-04   -0.40122E-05 17288   0.502E-02    0.125E-02
DAV:  17    -0.186706876692E+03   -0.40527E-05   -0.10839E-05 10904   0.271E-02
   1 F= -.18670688E+03 E0= -.18669337E+03  d E =-.270122E-01  mag=     1.3510

Ag8OF6, as DFT relaxed it:
R-3; a 8.597, b 8.597, c 10.288, α 90.0, β 90.0, γ 120.0
Ag 6c 0.000 0.000 0.641
Ag 18f 0.141 0.460 0.528
O 3a 0.000 0.000 0.000
F 18f 0.017 0.745 0.616
Ag has 3 or 4 O/F at 2.17–2.47 Å.

The relaxation of Ag8OF6 on the coarser k-mesh, printed by the script:
step   energy/eV  volume/Å³  force/(eV/Å)  pressure/GPa  cycles
   1  -186.85524    224.343         0.144        -1.785      10
   2  -186.88177    219.886        0.1426        -0.189      14
   3   -186.8922    219.524        0.0093         0.023      12

VASP's OSZICAR for Ag8OF6, on the final 6×6×6 k-mesh:
       N       E                     dE             d eps       ncg     rms          rms(c)
DAV:   1    -0.186985679494E+03   -0.18699E+03   -0.43715E+00 13256   0.149E+01    0.251E+00
DAV:   2    -0.186899419147E+03    0.86260E-01   -0.50202E-01 14160   0.719E+00    0.128E+00
DAV:   3    -0.186896661754E+03    0.27574E-02   -0.61228E-02 14864   0.311E+00    0.746E-01
DAV:   4    -0.186894095032E+03    0.25667E-02   -0.88174E-03 15616   0.956E-01    0.340E-01
DAV:   5    -0.186893479349E+03    0.61568E-03   -0.25137E-03 13656   0.472E-01    0.528E-02
DAV:   6    -0.186893488402E+03   -0.90527E-05   -0.26878E-04 17688   0.190E-01    0.277E-02
DAV:   7    -0.186893527634E+03   -0.39233E-04   -0.30338E-05 11344   0.436E-02    0.106E-02
DAV:   8    -0.186893525906E+03    0.17287E-05   -0.41010E-06  5824   0.323E-02
   1 F= -.18689353E+03 E0= -.18689053E+03  d E =-.599220E-02

Ag6OF4, as DFT relaxed it:
Cc; a 9.959, b 6.497, c 10.325, α 90.0, β 102.0, γ 90.0
Ag 4a 0.627 0.194 0.825
Ag 4a 0.413 0.017 0.488
Ag 4a 0.751 0.161 0.575
Ag 4a 0.518 0.394 0.032
Ag 4a 0.338 0.223 0.768
Ag 4a 0.497 0.216 0.279
O 4a 0.333 0.941 0.672
F 4a 0.144 0.920 0.381
F 4a 0.700 0.834 0.558
F 4a 0.834 0.979 0.355
F 4a 0.526 0.717 0.112
Ag has 2 or 4 O/F at 2.04–2.57 Å; Ag–Ag contacts of 2.72 Å.

The relaxation of Ag6OF4 on the coarser k-mesh, printed by the script:
step   energy/eV  volume/Å³  force/(eV/Å)  pressure/GPa  cycles
   1  -277.64097    340.034        0.1722        -1.889       8
   2  -277.69502    333.276         0.174        -0.897      12
   3  -277.74191    329.193        0.0748        -0.343      13
   4  -277.76419     327.47        0.0677        -0.051      12
   5  -277.77304    327.272        0.0763         -0.11      12
   6  -277.77865    326.744        0.1116        -0.128      12
   7  -277.78183     326.54        0.0768        -0.199      12
   8  -277.78393    326.235        0.0627        -0.085      13
   9  -277.78456    326.718        0.0215        -0.125      13

VASP's OSZICAR for Ag6OF4, on the final 4×4×3 k-mesh:
       N       E                     dE             d eps       ncg     rms          rms(c)
DAV:   1    -0.277948214605E+03   -0.27795E+03   -0.61989E+00  8152   0.149E+01    0.317E+00
DAV:   2    -0.277805653330E+03    0.14256E+00   -0.89467E-01  9440   0.769E+00    0.170E+00
DAV:   3    -0.277793473750E+03    0.12180E-01   -0.13111E-01  8824   0.397E+00    0.998E-01
DAV:   4    -0.277788261974E+03    0.52118E-02   -0.22331E-02  9128   0.108E+00    0.427E-01
DAV:   5    -0.277787416651E+03    0.84532E-03   -0.56355E-03  8368   0.624E-01    0.110E-01
DAV:   6    -0.277787265381E+03    0.15127E-03   -0.86236E-04 10232   0.284E-01    0.355E-02
DAV:   7    -0.277787328117E+03   -0.62736E-04   -0.12718E-04  7456   0.692E-02    0.212E-02
DAV:   8    -0.277787328137E+03   -0.19878E-07   -0.84180E-06  3832   0.393E-02
   1 F= -.27778733E+03 E0= -.27778733E+03  d E =-.186349E-11

O, as DFT relaxed it:
C2/m; a 5.628, b 3.272, c 4.215, α 90.0, β 121.6, γ 90.0
O 4i 0.521 0.500 0.156
O–O contacts of 1.21 Å.

The relaxation of O on the coarser k-mesh, printed by the script:
step  energy/eV  volume/Å³  force/(eV/Å)  pressure/GPa  cycles
   1    -11.602     37.096        1.6861          -3.3      19
   2   -11.6032     36.359        1.6812        -3.323      12
   3   -11.6108     32.084        1.4125         -2.62      13
   4  -11.61164     31.813        1.3278         3.004      12
   5  -11.62405     36.474        0.3525        -0.935      14
   6  -11.62739     34.811        0.1658        -0.515      12
   7  -11.62689     31.366        0.0635          0.44      13
   8  -11.63092     33.064        0.2554        -0.515      13
   9  -11.63252     32.194          0.31        -0.506      11
  10  -11.63317      32.34        0.2846         0.635      12
  11  -11.63546     32.888        0.1296        -0.302      12
  12  -11.63578     32.996        0.1049        -0.259      11
  13  -11.63597     33.188        0.0408        -0.013      12
  14  -11.63599     33.132        0.0681        -0.212      12
  15  -11.63602     33.067        0.0033        -0.077      12

VASP's OSZICAR for O, on the final 13×12×9 k-mesh:
       N       E                     dE             d eps       ncg     rms          rms(c)
DAV:   1     0.924235187546E+02    0.92424E+02   -0.59968E+03 53452   0.733E+02
DAV:   2    -0.907791549631E+01   -0.10150E+03   -0.86574E+02 66642   0.289E+02
DAV:   3    -0.157691580353E+02   -0.66912E+01   -0.65895E+01 77135   0.691E+01
DAV:   4    -0.158821616989E+02   -0.11300E+00   -0.11291E+00 70098   0.115E+01
DAV:   5    -0.158847937027E+02   -0.26320E-02   -0.26316E-02 74327   0.192E+00
DAV:   6    -0.158848735420E+02   -0.79839E-04   -0.79832E-04 71868   0.349E-01    0.607E+00
DAV:   7    -0.115517171239E+02    0.43332E+01   -0.76151E-01 62070   0.124E+01    0.411E+00
DAV:   8    -0.116418191329E+02   -0.90102E-01   -0.29687E-01 72993   0.553E+00    0.193E+00
DAV:   9    -0.116138669820E+02    0.27952E-01   -0.87754E-02 82262   0.281E+00    0.983E-01
DAV:  10    -0.116348087841E+02   -0.20942E-01   -0.29323E-02 63256   0.196E+00    0.320E-01
DAV:  11    -0.116356508221E+02   -0.84204E-03   -0.21245E-03 70067   0.524E-01    0.127E-01
DAV:  12    -0.116357506184E+02   -0.99796E-04   -0.32597E-04 62289   0.226E-01    0.687E-02
DAV:  13    -0.116358714025E+02   -0.12078E-03   -0.10593E-04 60684   0.107E-01    0.123E-02
DAV:  14    -0.116358758479E+02   -0.44454E-05   -0.63748E-06 76452   0.201E-02    0.783E-03
DAV:  15    -0.116358775286E+02   -0.16807E-05   -0.58867E-06 61994   0.245E-02    0.395E-03
DAV:  16    -0.116358774535E+02    0.75158E-07   -0.82432E-07 63200   0.829E-03
   1 F= -.11635877E+02 E0= -.11635877E+02  d E =-.857000E-19  mag=     2.0000
